# Phonons of MgI2 in DFT: RbMg2Tl4HgI10

Calculated with VASP (r²SCAN+rVV10) and phonopy.

## The displacements

| Run | Atom | Displacement (Å) | Energy above the undisplaced cell (meV) | Restoring force over displacement (eV/Å²) | Electronic steps |
| --- | --- | --- | --- | --- | --- |
| 1 | Mg 1 | 0.0077 0.0133 −0.0128 | 0.69 | 3.456 | 8 |
| 2 | I 13 | 0.0077 0.0133 −0.0128 | 1.00 | 3.673 | 8 |
| 3 | I 13 | −0.0077 −0.0133 0.0128 | 0.44 | 3.540 | 8 |
| 4 | Mg 1 | −0.0077 −0.0133 0.0128 | 0.69 | 3.456 | 8 |

## The run that the report quotes

```
DAV:   2    -0.676334350307E+03    0.42987E-01   -0.29752E-01   304   0.119E+00    0.313E+00
DAV:   3    -0.676311323363E+03    0.23027E-01   -0.12577E-01   296   0.695E-01    0.754E-01
DAV:   4    -0.676311482057E+03   -0.15869E-03   -0.10101E-02   312   0.227E-01    0.390E-01
DAV:   5    -0.676310981111E+03    0.50095E-03   -0.64832E-04   320   0.623E-02    0.338E-01
DAV:   6    -0.676310595864E+03    0.38525E-03   -0.16471E-03   296   0.809E-02    0.113E-01
DAV:   7    -0.676310630178E+03   -0.34313E-04   -0.27845E-04   296   0.323E-02    0.270E-02
DAV:   8    -0.676310631137E+03   -0.95970E-06   -0.57372E-06   312   0.648E-03
   1 F= -.67631063E+03 E0= -.67631063E+03  d E =-.423671E-16
```

```
  FREE ENERGIE OF THE ION-ELECTRON SYSTEM (eV)
  ---------------------------------------------------
  free  energy   TOTEN  =      -676.31063114 eV

  energy  without entropy=     -676.31063114  energy(sigma->0) =     -676.31063114
 POSITION                                       TOTAL-FORCE (eV/Angst)
 -----------------------------------------------------------------------------------
      0.00000      0.00000      0.00000        -0.000527      0.001663     -0.003464
      4.15641      0.00000      0.00000         0.011090     -0.001945     -0.010488
      8.31282     -0.00000     -0.00000        -0.000264      0.000424     -0.000016
      4.15641      0.00000     -6.89963        -0.000076     -0.000580      0.000139
     10.39102     -3.59956      0.00000         0.001169      0.000703     -0.001188
      6.23461     -3.59956     -6.89963         0.001720      0.021861     -0.018171
      6.23461      3.59956      0.00000        -0.002151     -0.001373     -0.000712
     10.39102      3.59956      0.00000        -0.001563     -0.000678     -0.001145
      8.31282     -0.00000     -6.89963        -0.000332     -0.001224      0.000760
     12.46923     -0.00000     -6.89963        -0.000625     -0.000498     -0.000774
      6.23461      3.59956     -6.89963         0.000102     -0.000835     -0.000868
      6.23461     -3.59956      0.00000         0.001039     -0.000009     -0.000914
      6.24231     -5.98593     -5.24576        -0.025332     -0.044663      0.075281
      6.23462      1.19985      1.66665         0.003628     -0.000951      0.021817
     10.39102      1.19985      1.66665         0.000814      0.001060      0.022293
      6.23462      1.19985     -5.23298         0.000108      0.000285      0.021850
      4.15641     -2.39971     -5.23298        -0.002761      0.002804      0.022527
      8.31282     -2.39971     -5.23298         0.004358      0.006633      0.021932
     12.46923     -2.39971     -5.23298         0.000039      0.000091      0.022068
      4.15641      4.79941     -5.23298         0.004409      0.007843      0.023493
     10.39102      1.19985     -5.23298         0.000502      0.001219      0.022267
     14.54743      1.19985     -5.23298         0.005094     -0.000696      0.022945
      8.31282      4.79941     -5.23298        -0.003576      0.003723      0.022919
      8.31282     -2.39971      1.66665        -0.000043     -0.000200      0.022199
      8.31282      2.39971     -8.56628         0.001383     -0.000358     -0.023673
      8.31282     -4.79941     -1.66665        -0.000455     -0.000475     -0.021777
     12.46923     -4.79941     -1.66665        -0.005951      0.001152     -0.027598
      4.15641      2.39971     -1.66665         0.008951      0.003777     -0.033478
      2.07820     -1.19985     -1.66665        -0.001211     -0.001900     -0.021294
      6.23461     -1.19985     -1.66665        -0.000051     -0.000505     -0.021980
     10.39102     -1.19985     -1.66665        -0.000031      0.000072     -0.022035
      6.23461     -1.19985     -8.56628        -0.000165      0.000533     -0.022246
      8.31282      2.39971     -1.66665         0.000359      0.000112     -0.021973
     12.46922      2.39971     -1.66665        -0.000004      0.000327     -0.021898
     10.39102     -1.19985     -8.56628         0.000132      0.002639     -0.024981
     10.39102      5.99926     -1.66665         0.000224     -0.000029     -0.021818
 -----------------------------------------------------------------------------------
    total drift:                               -0.000038      0.000005      0.000089
```

## Frequencies at the wave vectors that the supercell holds, in THz

(0.333, −0.167, 0.333): 1.25 1.65 2.09 2.26 2.74 3.13 5.21 6.31 6.96

(0.000, 0.500, 0.000): 1.83 1.86 2.05 2.50 2.80 3.23 5.12 5.24 7.77

(0.333, 0.333, 0.333): 2.03 2.25 2.25 2.82 2.82 3.02 5.01 6.38 6.38
